# A search for the first reaction for S1: Zr2Si3Se9O

Its self-consistent runs, the preliminary ones and those for corrections included. Energies and band edges depend on the cutoff and k-points, and different programs and functionals share no zero
| Program | Functional | Cutoff (eV) | Cell | Å³/atom | k-points | Energy (eV) | Pressure (GPa) | Largest force (eV/Å) |
| --- | --- | --- | --- | --- | --- | --- | --- | --- |
| VASP | r2scan+rvv10 (spin) | 500 | Si3O6 | 12.652 | 13 | −88.07432 |  | 0.0494 |
| VASP | r2scan+rvv10 | 600 | Si3O6 | 12.206 | 7 | −88.09408 | −0.076 | 0.0245 |
| VASP | r2scan+rvv10 | 600 | Si3O6 | 12.206 | 27 | −88.09413 | −0.070 | 0.0245 |
| VASP | r2scan+rvv10 (spin) | 500 | Si4Se8 | 28.550 | 8 | −154.07810 |  | 0.0555 |
| VASP | r2scan+rvv10 | 600 | Si4Se8 | 26.765 | 6 | −154.13678 | 0.025 | 0.0063 |
| VASP | r2scan+rvv10 | 600 | Si4Se8 | 26.777 | 6 | −154.13683 | −0.001 | 0.0020 |
| VASP | r2scan+rvv10 | 600 | Si4Se8 | 26.777 | 24 | −154.15526 | 0.006 | 0.0141 |
| VASP | r2scan+rvv10 (spin) | 500 | Zr1Se2 | 26.836 | 12 | −57.31565 |  | 0.0464 |
| VASP | r2scan+rvv10 | 600 | Zr1Se2 | 25.829 | 12 | −57.34751 | −0.023 | 0.0011 |
| VASP | r2scan+rvv10 | 600 | Zr1Se2 | 25.829 | 38 | −57.38262 | −0.198 | 0.0181 |
| VASP | r2scan+rvv10 (spin) | 500 | Si2Se4 | 31.674 | 8 | −76.92326 |  | 0.0597 |
| VASP | r2scan+rvv10 | 600 | Si2Se4 | 28.003 | 8 | −76.99636 | 0.027 | 0.0018 |
| VASP | r2scan+rvv10 | 600 | Si2Se4 | 28.027 | 8 | −76.99661 | 0.007 | 0.0023 |
| VASP | r2scan+rvv10 | 600 | Si2Se4 | 28.027 | 27 | −76.99295 | 0.039 | 0.0080 |
| VASP | r2scan+rvv10 (spin) | 500 | H16Se8 | 17.321 | 6 | −168.13830 |  | 0.0315 |
| VASP | r2scan+rvv10 | 600 | H16Se8 | 16.497 | 5 | −168.14278 | 0.048 | 0.0142 |
| VASP | r2scan+rvv10 | 600 | H16Se8 | 16.497 | 18 | −168.22010 | −0.087 | 0.0377 |
| VASP | r2scan+rvv10 (spin) | 500 | Si8H8Se12 | 26.302 | 4 | −275.69011 |  | 0.0737 |
| VASP | r2scan+rvv10 | 600 | Si8H8Se12 | 21.120 | 3 | −276.30792 | 0.014 | 0.0066 |
| VASP | r2scan+rvv10 | 600 | Si8H8Se12 | 20.774 | 4 | −276.48903 | 0.007 | 0.0081 |
| VASP | r2scan+rvv10 | 600 | Si8H8Se12 | 20.774 | 9 | −276.49893 | −0.004 | 0.0073 |
